# A search for the easiest hydrolysis for S2: SbWS4F

Its self-consistent runs, the preliminary ones and those for corrections included. Energies and band edges depend on the cutoff and k-points, and different programs and functionals share no zero
| Program | Functional | Cutoff (eV) | Cell | Å³/atom | k-points | Energy (eV) | Pressure (GPa) | Largest force (eV/Å) |
| --- | --- | --- | --- | --- | --- | --- | --- | --- |
| VASP | r2scan+rvv10 (spin) | 500 | Sb2F6 | 16.070 | 14 | −87.51771 |  | 0.1620 |
| VASP | r2scan+rvv10 | 600 | Sb2F6 | 15.511 | 12 | −87.50099 | 0.106 | 0.0139 |
| VASP | r2scan+rvv10 | 600 | Sb2F6 | 15.511 | 40 | −87.50166 | 0.017 | 0.0180 |
| VASP | r2scan+rvv10 (spin) | 500 | Sb8S12 | 25.811 | 8 | −302.90917 |  | 0.1099 |
| VASP | r2scan+rvv10 | 600 | Sb8S12 | 24.864 | 4 | −302.88709 | 0.018 | 0.0070 |
| VASP | r2scan+rvv10 | 600 | Sb8S12 | 24.864 | 15 | −302.95015 | 0.030 | 0.0532 |
| VASP | r2scan+rvv10 (spin) | 500 | W2S4 | 19.171 | 14 | −143.04155 |  | 0.0315 |
| VASP | r2scan+rvv10 | 600 | W2S4 | 18.110 | 10 | −143.10322 | 0.025 | 0.0097 |
| VASP | r2scan+rvv10 | 600 | W2S4 | 18.110 | 28 | −143.10229 | 0.127 | 0.0099 |
| VASP | r2scan+rvv10 | 600 | O1H2 | 650.000 | 1 | −15.06426 | −0.002 | 0.0012 |
| VASP | r2scan+rvv10 | 600 | O1H2 | 650.000 | 1 | −15.06427 | −0.002 | 0.0012 |
| VASP | r2scan+rvv10 | 600 | F1H1 | 975.000 | 1 | −9.02222 | 0.001 | 0.0007 |
| VASP | r2scan+rvv10 | 600 | F1H1 | 975.000 | 1 | −9.02222 | 0.001 | 0.0004 |
| VASP | r2scan+rvv10 (spin) | 500 | W8O24 | 13.453 | 10 | −637.95511 |  | 0.4422 |
| VASP | r2scan+rvv10 | 600 | W8O24 | 12.776 | 6 | −638.16616 | −0.119 | 0.0266 |
| VASP | r2scan+rvv10 | 600 | W8O24 | 12.776 | 26 | −638.22367 | −0.127 | 0.0668 |
| VASP | r2scan+rvv10 (spin) | 500 | Sb4H4S8 | 22.355 | 8 | −181.86201 |  | 0.0936 |
| VASP | r2scan+rvv10 | 600 | Sb4H4S8 | 20.193 | 6 | −182.06239 | −0.055 | 0.0133 |
| VASP | r2scan+rvv10 | 600 | Sb4H4S8 | 20.094 | 6 | −182.13465 | −0.019 | 0.0151 |
| VASP | r2scan+rvv10 | 600 | Sb4H4S8 | 20.094 | 20 | −182.04191 | 0.120 | 0.0649 |
| VASP | r2scan+rvv10 (spin) | 500 | W18O52 | 13.916 | 4 | −1419.09684 |  | 0.4831 |
| VASP | r2scan+rvv10 | 600 | W18O52 | 13.906 | 5 | −1419.32112 | 0.015 | 0.0392 |
| VASP | r2scan+rvv10 (spin) | 500 | W18O52 | 13.906 | 9 | −1419.05971 |  | 0.0936 |
| VASP | r2scan+rvv10 | 500 | W18O52 | 13.906 | 9 | −1419.05965 |  | 0.0892 |
| VASP | r2scan+rvv10 (spin) | 500 | W18O52 | 13.906 | 9 | −1419.05978 |  | 0.0904 |
| VASP | r2scan+rvv10 (spin) | 500 | W18O52 | 13.906 | 9 | −1419.05967 |  | 0.0896 |
| VASP | r2scan+rvv10 (spin) | 500 | W18O52 | 13.906 | 9 | −1419.05967 |  | 0.0887 |
| VASP | r2scan+rvv10 (spin) | 500 | W18O52 | 13.906 | 9 | −1419.05967 |  | 0.0893 |
| VASP | r2scan+rvv10 (spin) | 500 | W18O52 | 13.906 | 9 | −1419.05965 |  | 0.0889 |
| VASP | r2scan+rvv10 (spin) | 500 | W18O52 | 13.906 | 9 | −1419.05964 |  | 0.0887 |
| VASP | r2scan+rvv10 | 600 | W18O52 | 13.906 | 20 | −1419.27577 | 0.004 | 0.2958 |
| VASP | r2scan+rvv10 | 600 | W18O52 | 13.863 | 20 | −1419.35726 | 0.007 | 0.0356 |
| VASP | r2scan+rvv10 (spin) | 500 | Sb4S8 | 25.787 | 9 | −166.90517 |  | 0.1315 |
| VASP | r2scan+rvv10 | 600 | Sb4S8 | 23.854 | 7 | −167.01836 | −0.020 | 0.0215 |
| VASP | r2scan+rvv10 | 600 | Sb4S8 | 24.094 | 7 | −167.02868 | 0.018 | 0.0099 |
| VASP | r2scan+rvv10 | 600 | Sb4S8 | 24.094 | 25 | −167.04871 | 0.034 | 0.0494 |
| VASP | r2scan+rvv10 (spin) | 500 | W1S2 | 19.002 | 14 | −71.52361 |  | 0.0375 |
| VASP | r2scan+rvv10 | 600 | W1S2 | 18.151 | 10 | −71.54559 | −0.013 | 0.0080 |
| VASP | r2scan+rvv10 | 600 | W1S2 | 18.151 | 49 | −71.54742 | 0.073 | 0.0129 |
